# Adsorption by DFT for F1-1: LuTiFeIrPt

Its self-consistent runs, the preliminary ones and those for corrections included. Energies and band edges depend on the cutoff and k-points, and different programs and functionals share no zero. A gap that is reported also takes in k-points off these meshes
| Program | Functional | Cutoff (eV) | Cell | Å³/atom | k-points | Energy (eV) | Band edges on its mesh (eV) | Pressure (GPa) | Largest force (eV/Å) |
| --- | --- | --- | --- | --- | --- | --- | --- | --- | --- |
| Our DFT code | r2scan+rvv10 (spin) | 500 | Lu2Ti2Fe2Ir2Pt2 | 16.299 | 16 | −92426.44940 |  | 0.573 | 0.3549 |
| Our DFT code | r2scan+rvv10 (spin) | 500 | Lu2Ti2Fe2Ir2Pt2 | 16.238 | 67 | −92426.57474 |  | −0.003 | 0.0024 |
| Our DFT code | r2scan+rvv10 (spin) | 500 | Lu2Ti2Fe2Ir2Pt2 | 16.238 | 128 | −92426.57751 |  | −0.002 | 0.0074 |
| Our DFT code | r2scan+rvv10 (spin) | 500 | Lu2Pt2Ir2Ti2Fe2 | 34.119 | 35 | −92424.12885 |  | −0.730 | 0.0139 |
| Our DFT code | r2scan+rvv10 (spin) | 500 | Lu4Pt4Ir4Ti4Fe4O1 | 32.495 | 7 | −185417.56215 |  | −0.204 | 1.4365 |
| Our DFT code | r2scan+rvv10 (spin) | 500 | Lu4Pt4Ir4Ti4Fe4O1 | 32.495 | 7 | −185417.10914 |  | −0.023 | 0.9156 |
| Our DFT code | r2scan+rvv10 (spin) | 500 | Lu4Pt4Ir4Ti4Fe4O1 | 32.495 | 9 | −185417.77319 |  | −0.391 | 0.1328 |
| Our DFT code | r2scan+rvv10 (spin) | 500 | Lu4Pt4Ir4Ti4Fe4O1 | 32.495 | 21 | −185417.76650 |  | −0.397 | 0.1316 |
| Our DFT code | r2scan+rvv10 (spin) | 500 | Lu4Pt4Ir4Ti4Fe4 | 34.119 | 21 | −184848.25408 |  | −0.709 | 0.0264 |
| Our DFT code | r2scan+rvv10 (spin) | 500 | Lu4Pt4Ir4Ti4Fe4C1O1 | 31.018 | 10 | −185666.91017 |  | −0.577 | 0.3718 |
| Our DFT code | r2scan+rvv10 (spin) | 500 | Lu4Pt4Ir4Ti4Fe4C1O1 | 31.018 | 10 | −185666.89517 |  | −0.723 | 0.3859 |
| Our DFT code | r2scan+rvv10 (spin) | 500 | Lu4Pt4Ir4Ti4Fe4C1O1 | 31.018 | 10 | −185666.87764 |  | −0.665 | 0.3040 |
| Our DFT code | r2scan+rvv10 (spin) | 500 | Lu4Pt4Ir4Ti4Fe4C1O1 | 31.018 | 10 | −185666.82797 |  | −0.341 | 0.5986 |
| Our DFT code | r2scan+rvv10 (spin) | 500 | Lu4Pt4Ir4Ti4Fe4C1O1 | 31.018 | 10 | −185666.75806 |  | −0.155 | 1.2993 |
| Our DFT code | r2scan+rvv10 (spin) | 500 | Lu4Pt4Ir4Ti4Fe4C1O1 | 31.018 | 13 | −185666.92136 |  | −0.789 | 0.0718 |
| Our DFT code | r2scan+rvv10 (spin) | 500 | Lu4Pt4Ir4Ti4Fe4C1O1 | 31.018 | 13 | −185666.92144 |  | −0.787 | 0.0679 |
| Our DFT code | r2scan+rvv10 (spin) | 500 | Lu4Pt4Ir4Ti4Fe4C1O1 | 31.018 | 13 | −185666.92141 |  | −0.784 | 0.0662 |
| Our DFT code | r2scan+rvv10 (spin) | 500 | Lu4Pt4Ir4Ti4Fe4C1O1 | 31.018 | 34 | −185666.91548 |  | −0.816 | 0.0764 |
| Our DFT code | r2scan+rvv10 | 500 | O1H2 | 650.000 | 1 | −599.93116 | −7.5160 −0.2824 | 0.000 | 0.0190 |
| Our DFT code | r2scan+rvv10 | 500 | H2 | 975.000 | 1 | −31.80144 | −10.7585 0.1427 | 0.000 | 0.0074 |
| Our DFT code | r2scan+rvv10 | 500 | O1C1 | 975.000 | 1 | −817.71853 | −9.3263 −1.5214 | 0.000 | 0.0063 |
